# A search for the first reaction for S1: PoPtO3

Its self-consistent runs, the preliminary ones and those for corrections included. Energies and band edges depend on the cutoff and k-points, and different programs and functionals share no zero. More runs aren't shown, and the results use them
| Program | Functional | Cutoff (eV) | Cell | Å³/atom | k-points | Energy (eV) | Pressure (GPa) | Largest force (eV/Å) |
| --- | --- | --- | --- | --- | --- | --- | --- | --- |
| VASP | r2scan+rvv10 (spin) | 500 | Pt6O8 | 12.548 | 6 | −360.60448 |  | 0.0000 |
| VASP | r2scan+rvv10 (spin) | 600 | Pt6O8 | 12.405 | 8 | −360.89674 | 0.152 | 0.0000 |
| VASP | r2scan+rvv10 (spin) | 600 | Pt6O8 | 12.405 | 8 | −360.89674 | 0.155 | 0.0000 |
| VASP | r2scan+rvv10 (spin) | 500 | Pt6O8 | 12.405 | 10 | −360.72692 |  | 0.0000 |
| VASP | r2scan+rvv10 | 500 | Pt6O8 | 12.405 | 10 | −360.72693 |  | 0.0000 |
| VASP | r2scan+rvv10 (spin) | 500 | Pt6O8 | 12.405 | 19 | −360.72693 |  | 0.0001 |
| VASP | r2scan+rvv10 (spin) | 500 | Pt6O8 | 12.405 | 18 | −360.72683 |  | 0.0005 |
| VASP | r2scan+rvv10 | 600 | Pt6O8 | 12.405 | 19 | −360.83041 | 0.403 | 0.0000 |
| VASP | r2scan+rvv10 (spin) | 500 | Cd4Te8 | 31.171 | 4 | −284.58143 |  | 0.0397 |
| VASP | r2scan+rvv10 | 600 | Cd4Te8 | 30.866 | 4 | −284.59369 | −0.015 | 0.0020 |
| VASP | r2scan+rvv10 | 600 | Cd4Te8 | 30.866 | 15 | −284.60398 | −0.026 | 0.0139 |
| VASP | r2scan+rvv10 | 600 | Cd4Te8 | 30.866 | 8 | −284.59726 | −0.019 | 0.0113 |
| VASP | r2scan+rvv10 (spin) | 500 | Cd1Te1 | 35.185 | 8 | −45.97664 |  | 0.0000 |
| VASP | r2scan+rvv10 | 600 | Cd1Te1 | 34.819 | 8 | −45.97855 | 0.002 | 0.0000 |
| VASP | r2scan+rvv10 | 600 | Cd1Te1 | 34.819 | 20 | −46.03084 | −0.206 | 0.0000 |
| VASP | r2scan+rvv10 (spin) | 500 | Cd2Te2 | 35.219 | 8 | −91.99175 |  | 0.0177 |
| VASP | r2scan+rvv10 | 600 | Cd2Te2 | 34.772 | 8 | −91.99712 | −0.006 | 0.0009 |
| VASP | r2scan+rvv10 | 600 | Cd2Te2 | 34.772 | 24 | −92.05144 | −0.116 | 0.0170 |
| VASP | r2scan+rvv10 (spin) | 500 | Cd2Te2 | 35.218 | 12 | −91.96780 |  | 0.0771 |
| VASP | r2scan+rvv10 | 600 | Cd2Te2 | 34.683 | 10 | −91.99612 | −0.002 | 0.0059 |
| VASP | r2scan+rvv10 | 600 | Cd2Te2 | 34.683 | 32 | −92.05110 | −0.029 | 0.0295 |
| VASP | r2scan+rvv10 (spin) | 500 | Cd1Pt3O6 | 11.721 | 12 | −216.30367 |  | 0.1411 |
| VASP | r2scan+rvv10 | 600 | Cd1Pt3O6 | 11.646 | 12 | −216.31791 | 0.092 | 0.0091 |
| VASP | r2scan+rvv10 | 600 | Cd1Pt3O6 | 11.646 | 46 | −216.31810 | 0.074 | 0.0086 |
| VASP | r2scan+rvv10 | 600 | Cd1Pt3O6 | 11.646 | 36 | −216.31785 | 0.073 | 0.0083 |
| VASP | r2scan+rvv10 (spin) | 500 | Cd8Te8O28 | 13.632 | 7 | −578.21664 |  | 0.4928 |
| VASP | r2scan+rvv10 | 600 | Cd8Te8O28 | 13.315 | 6 | −578.37111 | −0.122 | 0.0070 |
| VASP | r2scan+rvv10 | 600 | Cd8Te8O28 | 13.315 | 22 | −578.37213 | −0.013 | 0.0079 |
| VASP | r2scan+rvv10 (spin) | 500 | Cd6Te2O12 | 12.554 | 10 | −265.63937 |  | 0.3374 |
| VASP | r2scan+rvv10 | 600 | Cd6Te2O12 | 12.396 | 8 | −265.66912 | 0.024 | 0.0094 |
| VASP | r2scan+rvv10 | 600 | Cd6Te2O12 | 12.396 | 30 | −265.67933 | 0.052 | 0.0136 |
| VASP | r2scan+rvv10 (spin) | 500 | Cd8Te12O36 | 13.728 | 5 | −738.95536 |  | 0.4005 |
| VASP | r2scan+rvv10 | 600 | Cd8Te12O36 | 13.471 | 4 | −739.14935 | 0.078 | 0.0348 |
| VASP | r2scan+rvv10 | 600 | Cd8Te12O36 | 13.471 | 14 | −739.14994 | 0.012 | 0.0365 |
| VASP | r2scan+rvv10 (spin) | 500 | Cd2Te2Pt2O12 | 12.622 | 8 | −281.24214 |  | 0.1839 |
| VASP | r2scan+rvv10 | 600 | Cd2Te2Pt2O12 | 12.374 | 6 | −281.27418 | 0.109 | 0.0132 |
| VASP | r2scan+rvv10 | 600 | Cd2Te2Pt2O12 | 12.374 | 24 | −281.27590 | 0.048 | 0.0142 |
